# Powder patterns and thermal motion: Sr5Ge2Cl2, polymorph S9

DFT here is VASP in r²SCAN+rVV10.

The nominal charges in Sr5Ge2Cl2 are Sr +2, Ge -4 and Cl -1.

Conventional cell of polymorph S9 at 300 K, from DFT's static cell and the learned potential's expansion by zero-point and thermal motion together
| Space group | a (Å) | b | c | α (°) | β | γ |
| --- | --- | --- | --- | --- | --- | --- |
| P1 | 7.619 | 9.107 | 24.919 | 90.0 | 82.4 | 90.0 |

Its highest X-ray peaks from 2θ = 3.1° to 70°, simulated for a wavelength of 1.5406 Å and lines 0.12° wide, each given by the reflection that adds the most at its top, and how far the learned potential's own cell would shift that
| h k l | d (Å) | 2θ (°) | Peak's height (highest = 100) | Shift in 2θ (°) |
| --- | --- | --- | --- | --- |
| 2 −1 4 | 3.209 | 27.78 | 42 | 0.11 |
| 2 −2 1 | 2.921 | 30.58 | 55 | 0.12 |
| 1 1 −7 | 2.889 | 30.93 | 42 | −0.01 |
| 0 3 3 | 2.849 | 31.38 | 100 | 0.08 |
| 1 3 2 | 2.776 | 32.22 | 41 | 0.11 |
| 2 1 7 | 2.648 | 33.82 | 41 | 0.10 |

Mean square displacements in S9 at 300 K, in the learned potential (Å²)
| Cl | Ge | Sr |
| --- | --- | --- |
| 0.0224 | 0.0127 | 0.0172 |

Limits and warnings
Texture, absorption, anomalous scattering and diffuse scattering are left out.
In S9 54% of the rms force at 600 K isn't harmonic, so its values at that temperature and above are rough.
For Cl in S9 42% of the rms force isn't harmonic at 300 K, so that element's motion is rough from there.
No separate long-range electric term is added to the phonons, so the splitting of longitudinal from transverse optical modes is missing at Γ and rough near it.
